# HSE06 in a strained film for S1: Sc3Si2As3F32

Its self-consistent runs, the preliminary ones and those for corrections included. Energies and band edges depend on the cutoff and k-points, and different programs and functionals share no zero. A gap that is reported also takes in k-points off these meshes
| Program | Functional | Cutoff (eV) | Cell | Å³/atom | k-points | Energy (eV) | Band edges on its mesh (eV) | Pressure (GPa) | Largest force (eV/Å) |
| --- | --- | --- | --- | --- | --- | --- | --- | --- | --- |
| Our DFT code | r2scan+rvv10 | 500 | Sc3Si2As3F32 | 14.062 | 38 | −48219.20707 | −0.9077 5.3710 | 0.054 | 0.0013 |
| Our DFT code | r2scan+rvv10 | 500 | Sc3Si2As3F32 | 14.203 | 38 | −48219.19923 | −1.0184 5.2683 | −0.255 | 0.0017 |
| Our DFT code | r2scan+rvv10 | 500 | Sc3Si2As3F32 | 14.203 | 38 | −48219.19906 | −1.0195 5.2716 | −0.242 | 0.0016 |
| Our DFT code | r2scan+rvv10 | 500 | Sc3Si2As3F32 | 14.203 | 38 | −48219.20482 | −1.0058 5.2643 | −0.087 | 0.0014 |
| Our DFT code | r2scan+rvv10 | 500 | Sc3Si2As3F32 | 14.062 | 38 | −48219.20396 | −0.9088 5.3709 | 0.079 | 0.0015 |
| Our DFT code | r2scan+rvv10 | 500 | Sc3Si2As3F32 | 14.062 | 38 | −48219.20342 | −0.9094 5.3718 | 0.049 | 0.0011 |
| Our DFT code | r2scan+rvv10 | 500 | Sc3Si2As3F32 | 14.062 | 38 | −48219.20323 | −0.9145 5.3589 | 0.031 | 0.0005 |
| Our DFT code | r2scan+rvv10 | 500 | Sc3Si2As3F32 | 13.983 | 38 | −48219.19921 | −0.8390 5.4249 | 0.304 | 0.0016 |
| Our DFT code | r2scan+rvv10 | 500 | Sc3Si2As3F32 | 14.141 | 38 | −48219.20186 | −0.9761 5.3156 | −0.188 | 0.0018 |
| Our DFT code | r2scan+rvv10 | 500 | Sc3Si2As3F32 | 13.981 | 38 | −48219.19920 | −0.8377 5.4264 | 0.306 | 0.0016 |
| Our DFT code | r2scan+rvv10 | 500 | Sc3Si2As3F32 | 14.143 | 38 | −48219.20190 | −0.9774 5.3142 | −0.190 | 0.0016 |
| Our DFT code | hse06 | 500 | Sc3Si2As3F32 | 14.062 | 7 | −48141.23401 | −2.0625 5.8148 |  |  |
| Our DFT code | r2scan+rvv10 | 500 | Sc3Si2As3F32 | 13.981 | 10 | −48219.19912 | −0.8377 5.4264 |  |  |
| Our DFT code | r2scan+rvv10 | 500 | Sc3Si2As3F32 | 14.062 | 10 | −48219.20706 | −0.9077 5.3710 |  |  |
| Our DFT code | r2scan+rvv10 | 500 | Sc3Si2As3F32 | 14.143 | 10 | −48219.20202 | −0.9774 5.3142 |  |  |
| Our DFT code | hse06 | 500 | Sc3Si2As3F32 | 13.981 | 7 | −48141.21345 | −1.9917 5.9382 |  |  |
| Our DFT code | hse06 | 500 | Sc3Si2As3F32 | 14.062 | 7 | −48141.25750 | −2.0626 5.8842 |  |  |
| Our DFT code | hse06 | 500 | Sc3Si2As3F32 | 14.143 | 7 | −48141.28885 | −2.1333 5.8292 |  |  |
